# A swap for S8: In4TeCl16

Its self-consistent runs, the preliminary ones and those for corrections included. Energies and band edges depend on the cutoff and k-points, and different programs and functionals share no zero. A gap that is reported also takes in k-points off these meshes
| Program | Functional | Cutoff (eV) | Cell | Å³/atom | k-points | Energy (eV) | Band edges on its mesh (eV) | Pressure (GPa) | Largest force (eV/Å) |
| --- | --- | --- | --- | --- | --- | --- | --- | --- | --- |
| Our DFT code | r2scan+rvv10 | 500 | In8Te2Cl32 | 29.818 | 6 | −93568.44029 | 1.4233 4.8008 | 0.038 | 0.0282 |
| Our DFT code | r2scan+rvv10 | 500 | In8Te2Cl32 | 30.026 | 6 | −93568.44368 | 1.3574 4.7645 | 0.000 | 0.0015 |
| Our DFT code | r2scan+rvv10 | 500 | In8Te2Cl32 | 30.026 | 13 | −93568.44367 | 1.3574 4.7194 | 0.000 | 0.0015 |
| Our DFT code | r2scan+rvv10 | 500 | In16Te4Cl64 | 30.026 | 4 | −187135.17114 | 1.8975 3.8354 | −0.018 | 0.0134 |
| Our DFT code | r2scan+rvv10 (spin) | 500 | In16Te4Cl64 | 30.026 | 4 | −187135.17114 | 1.8975 3.8354 | −0.018 | 0.0134 |
| Our DFT code | r2scan+rvv10 | 500 | In16Te4Cl64 | 30.026 | 4 | −187135.17176 | 1.8979 3.7985 | −0.019 | 0.0066 |
| Our DFT code | r2scan+rvv10 (spin) | 500 | In16Te4Cl64 | 30.026 | 4 | −187135.17176 | 1.8979 3.7985 | −0.019 | 0.0066 |
| Our DFT code | r2scan+rvv10 | 500 | In16Te4Cl64 | 30.026 | 4 | −187135.15491 | 1.9277 3.7935 | −0.023 | 0.0221 |
| Our DFT code | r2scan+rvv10 (spin) | 500 | In16Te4Cl64 | 30.026 | 4 | −187135.15491 | 1.9277 3.7935 | −0.023 | 0.0222 |
| Our DFT code | r2scan+rvv10 (spin) | 500 | In16Te4Cl64 | 30.026 | 4 | −187135.15491 | 1.9277 3.7935 | −0.023 | 0.0221 |
| Our DFT code | r2scan+rvv10 | 500 | In8Te2Cl32 | 30.026 | 8 | −93568.44369 | 1.3574 4.7645 | −0.000 | 0.0015 |
| Our DFT code | r2scan+rvv10 | 500 | In8Te2Cl32 | 30.026 | 6 | −93568.44368 | 1.3574 4.7645 |  |  |
| Our DFT code | r2scan+rvv10 | 500 | In8Te2Cl32 | 30.026 | 6 | −93568.44368 | 1.3574 4.7645 | −0.000 | 0.0015 |
| Our DFT code | r2scan+rvv10 | 500 | In16Te4Cl64 | 30.026 | 5 | −187135.17181 | 1.8920 3.7985 | −0.019 | 0.0066 |
| Our DFT code | r2scan+rvv10 | 500 | In16Te4Cl64 | 30.026 | 5 | −187135.17118 | 1.8918 3.8354 | −0.018 | 0.0134 |
| Our DFT code | r2scan+rvv10 | 500 | In16Te4Cl64 | 30.026 | 5 | −187135.15493 | 1.9207 3.7935 | −0.023 | 0.0222 |
| Our DFT code | r2scan+rvv10 | 500 | In16Te4Cl64 | 30.026 | 4 | −187136.88709 | 1.3564 4.7627 | −0.001 | 0.0154 |
